# Tests for magnetic moments: Eu3Nb4CrO16

The nominal charges in Eu3Nb4CrO16 are Eu +3, Nb +5, Cr +3 and O -2.

Our DFT code, spin-polarised r²SCAN+U with U in eV of Cr 3.61, Eu 3.33, polymorph S2, seeded moments: free atoms (some lines and columns)
Crystal: 48 atoms, lattice volume = 579.295 Å³
Starting moments: Σ|m| = 42 μB on 8 of 48 sites
SCF iter   1: F=-83947.367673 eV  dr2=3.09e4  M=4.150 μB ∫|m|=6.031 μB
SCF iter   2: F=-87270.444149 eV  dr2=2.69e4  M=10.783 μB ∫|m|=11.664 μB
SCF iter  38: F=-114206.499233 eV  dr2=2.19e-1  M=42.000 μB ∫|m|=43.458 μB
SCF iter  74: F=-114206.767504 eV  dr2=4.29e-6  M=42.000 μB ∫|m|=43.435 μB
SCF converged after 74 iterations
Magnetization: 42.0000 μB (234.0000 up, 192.0000 down)
Absolute magnetization: 43.4424 μB (∫|ρ↑−ρ↓|, with the PAW one-centre terms)
E sigma→0 (E₀):  -114206.767504 eV

Our DFT code, spin-polarised r²SCAN+U with U in eV of Cr 3.61, Eu 3.33, polymorph S2, seeded moments: nominal charges (some lines and columns)
Crystal: 48 atoms, lattice volume = 579.295 Å³
Starting moments: Σ|m| = 39.9 μB on 8 of 48 sites
SCF iter   1: dr2=3.12e4  M=5.485 μB ∫|m|=7.213 μB
SCF iter   2: dr2=6.66e3  M=7.809 μB ∫|m|=8.372 μB
SCF iter  18: F=-114204.568215 eV  dr2=3.14e0  M=42.000 μB ∫|m|=43.626 μB
SCF iter  34: F=-114206.899482 eV  dr2=6.81e-6  M=42.000 μB ∫|m|=43.487 μB
SCF converged after 34 iterations
Magnetization: 42.0000 μB (234.0000 up, 192.0000 down)
Absolute magnetization: 43.4945 μB (∫|ρ↑−ρ↓|, with the PAW one-centre terms)
E sigma→0 (E₀):  -114206.899482 eV

Our DFT code, spin-polarised r²SCAN+U with U in eV of Cr 3.61, Eu 3.33, polymorph S2, seeded moments: last state (some lines and columns)
Crystal: 48 atoms, lattice volume = 579.295 Å³
Starting moments: Σ|m| = 41.5 μB on 8 of 48 sites
SCF iter   1: dr2=3.15e4  M=7.005 μB ∫|m|=8.839 μB
SCF iter   2: dr2=6.53e3  M=7.919 μB ∫|m|=8.484 μB
SCF iter  17: F=-114203.589536 eV  dr2=4.46e0  M=42.000 μB ∫|m|=43.399 μB
SCF iter  33: F=-114206.900151 eV  dr2=8.27e-6  M=42.000 μB ∫|m|=43.487 μB
SCF converged after 33 iterations
Magnetization: 42.0000 μB (234.0000 up, 192.0000 down)
Absolute magnetization: 43.4944 μB (∫|ρ↑−ρ↓|, with the PAW one-centre terms)
E sigma→0 (E₀):  -114206.900151 eV

Our DFT code, spin-polarised r²SCAN+U with U in eV of Cr 3.6, Eu 2.94, polymorph S3, seeded moments: free atoms (some lines and columns)
Crystal: 48 atoms, lattice volume = 580.585 Å³
Starting moments: Σ|m| = 42 μB on 8 of 48 sites
SCF iter   1: F=-84264.515704 eV  dr2=3.05e4  M=4.142 μB ∫|m|=5.815 μB
SCF iter   2: F=-106707.192927 eV  dr2=6.77e3  M=8.343 μB ∫|m|=9.088 μB
SCF iter  16: F=-113613.858675 eV  dr2=5.90e2  M=41.171 μB ∫|m|=42.160 μB
SCF iter  30: F=-114206.947678 eV  dr2=2.17e-6  M=30.000 μB ∫|m|=43.555 μB
SCF converged after 30 iterations
Magnetization: 30.0000 μB (228.0000 up, 198.0000 down)
Absolute magnetization: 43.5676 μB (∫|ρ↑−ρ↓|, with the PAW one-centre terms)
E sigma→0 (E₀):  -114206.947678 eV

Our DFT code, spin-polarised r²SCAN+U with U in eV of Cr 3.6, Eu 2.94, polymorph S3, seeded moments: nominal charges (some lines and columns)
Crystal: 48 atoms, lattice volume = 580.585 Å³
Starting moments: Σ|m| = 39.9 μB on 8 of 48 sites
SCF iter   1: dr2=3.10e4  M=4.044 μB ∫|m|=5.697 μB
SCF iter   2: dr2=6.83e3  M=7.866 μB ∫|m|=8.422 μB
SCF iter  17: F=-114204.389392 eV  dr2=3.30e0  M=42.000 μB ∫|m|=43.675 μB
SCF iter  33: F=-114206.946209 eV  dr2=1.07e-5  M=42.000 μB ∫|m|=43.648 μB
SCF converged after 33 iterations
Magnetization: 42.0000 μB (234.0000 up, 192.0000 down)
Absolute magnetization: 43.6558 μB (∫|ρ↑−ρ↓|, with the PAW one-centre terms)
E sigma→0 (E₀):  -114206.946209 eV

Our DFT code, spin-polarised r²SCAN+U with U in eV of Cr 3.6, Eu 2.94, polymorph S3, seeded moments: last state (some lines and columns)
Crystal: 48 atoms, lattice volume = 580.585 Å³
Starting moments: Σ|m| = 41.55 μB on 8 of 48 sites
SCF iter   1: dr2=3.10e4  M=4.669 μB ∫|m|=6.452 μB
SCF iter   2: dr2=6.78e3  M=8.017 μB ∫|m|=8.581 μB
SCF iter  18: F=-114205.070787 eV  dr2=2.04e0  M=42.000 μB ∫|m|=43.772 μB
SCF iter  34: F=-114206.946229 eV  dr2=1.06e-5  M=42.000 μB ∫|m|=43.648 μB
SCF converged after 34 iterations
Magnetization: 42.0000 μB (234.0000 up, 192.0000 down)
Absolute magnetization: 43.6557 μB (∫|ρ↑−ρ↓|, with the PAW one-centre terms)
E sigma→0 (E₀):  -114206.946229 eV

Our DFT code, spin-polarised r²SCAN+U with U in eV of Cr 3.59, Eu 3.0, polymorph S4, seeded moments: free atoms (some lines and columns)
Crystal: 48 atoms, lattice volume = 588.902 Å³
Starting moments: Σ|m| = 42 μB on 8 of 48 sites
SCF iter   1: F=-84291.097168 eV  dr2=3.05e4  M=3.956 μB ∫|m|=5.631 μB
SCF iter   2: F=-106272.947687 eV  dr2=7.18e3  M=8.136 μB ∫|m|=8.752 μB
SCF iter  22: F=-113651.288366 eV  dr2=5.45e2  M=27.691 μB ∫|m|=36.588 μB
SCF iter  42: F=-114197.654516 eV  dr2=1.34e-7  M=26.000 μB ∫|m|=28.516 μB
SCF converged after 42 iterations
Magnetization: 26.0000 μB (226.0000 up, 200.0000 down)
Absolute magnetization: 33.3740 μB (∫|ρ↑−ρ↓|, with the PAW one-centre terms)
E sigma→0 (E₀):  -114197.654516 eV

Our DFT code, spin-polarised r²SCAN+U with U in eV of Cr 3.59, Eu 3.0, polymorph S4, seeded moments: nominal charges (some lines and columns)
Crystal: 48 atoms, lattice volume = 588.902 Å³
Starting moments: Σ|m| = 39.9 μB on 8 of 48 sites
SCF iter   1: dr2=3.07e4  M=4.101 μB ∫|m|=5.633 μB
SCF iter   2: dr2=6.77e3  M=8.012 μB ∫|m|=8.546 μB
SCF iter  23: F=-114203.720490 eV  dr2=4.32e0  M=42.000 μB ∫|m|=43.600 μB
SCF iter  44: F=-114206.687989 eV  dr2=2.45e-5  M=42.000 μB ∫|m|=43.500 μB
SCF converged after 44 iterations
Magnetization: 42.0000 μB (234.0000 up, 192.0000 down)
Absolute magnetization: 43.5096 μB (∫|ρ↑−ρ↓|, with the PAW one-centre terms)
E sigma→0 (E₀):  -114206.687988 eV

Our DFT code, spin-polarised r²SCAN+U with U in eV of Cr 3.59, Eu 3.0, polymorph S4, seeded moments: last state (some lines and columns)
Crystal: 48 atoms, lattice volume = 588.902 Å³
Starting moments: Σ|m| = 41.46 μB on 8 of 48 sites
SCF iter   1: dr2=3.08e4  M=4.553 μB ∫|m|=6.225 μB
SCF iter   2: dr2=6.73e3  M=8.150 μB ∫|m|=8.704 μB
SCF iter  29: F=-114194.783190 eV  dr2=1.24e1  M=42.075 μB ∫|m|=44.763 μB
SCF iter  56: F=-114206.688393 eV  dr2=3.22e-5  M=42.000 μB ∫|m|=43.501 μB
SCF converged after 56 iterations
Magnetization: 42.0000 μB (234.0000 up, 192.0000 down)
Absolute magnetization: 43.5108 μB (∫|ρ↑−ρ↓|, with the PAW one-centre terms)
E sigma→0 (E₀):  -114206.688393 eV

Our DFT code, spin-polarised r²SCAN+U with U in eV of Cr 3.59, Eu 2.95, polymorph S5, seeded moments: free atoms (some lines and columns)
Crystal: 48 atoms, lattice volume = 588.956 Å³
Starting moments: Σ|m| = 42 μB on 8 of 48 sites
SCF iter   1: F=-83878.632362 eV  dr2=3.09e4  M=4.338 μB ∫|m|=5.848 μB
SCF iter   2: F=-106786.040277 eV  dr2=6.70e3  M=8.587 μB ∫|m|=9.239 μB
SCF iter  25: F=-114203.249301 eV  dr2=4.69e0  M=42.010 μB ∫|m|=43.610 μB
SCF iter  48: F=-114206.635247 eV  dr2=1.63e-5  M=42.000 μB ∫|m|=43.510 μB
SCF converged after 48 iterations
Magnetization: 42.0000 μB (234.0000 up, 192.0000 down)
Absolute magnetization: 43.5204 μB (∫|ρ↑−ρ↓|, with the PAW one-centre terms)
E sigma→0 (E₀):  -114206.635242 eV

Our DFT code, spin-polarised r²SCAN+U with U in eV of Cr 3.59, Eu 2.95, polymorph S5, seeded moments: nominal charges (some lines and columns)
Crystal: 48 atoms, lattice volume = 588.956 Å³
Starting moments: Σ|m| = 39.9 μB on 8 of 48 sites
SCF iter   1: dr2=3.09e4  M=4.392 μB ∫|m|=5.820 μB
SCF iter   2: dr2=6.69e3  M=8.401 μB ∫|m|=8.941 μB
SCF iter  29: F=-113640.317077 eV  dr2=5.27e2  M=42.000 μB ∫|m|=42.916 μB
SCF iter  56: F=-114206.635314 eV  dr2=4.28e-6  M=42.000 μB ∫|m|=43.510 μB
SCF converged after 56 iterations
Magnetization: 42.0000 μB (234.0000 up, 192.0000 down)
Absolute magnetization: 43.5196 μB (∫|ρ↑−ρ↓|, with the PAW one-centre terms)
E sigma→0 (E₀):  -114206.635308 eV

Our DFT code, spin-polarised r²SCAN+U with U in eV of Cr 3.59, Eu 2.95, polymorph S5, seeded moments: last state (some lines and columns)
Crystal: 48 atoms, lattice volume = 588.956 Å³
Starting moments: Σ|m| = 41.44 μB on 8 of 48 sites
SCF iter   1: dr2=3.10e4  M=4.639 μB ∫|m|=6.250 μB
SCF iter   2: dr2=6.71e3  M=8.270 μB ∫|m|=8.811 μB
SCF iter  21: F=-114202.325203 eV  dr2=5.65e0  M=42.000 μB ∫|m|=43.407 μB
SCF iter  40: F=-114206.636191 eV  dr2=4.34e-5  M=42.000 μB ∫|m|=43.511 μB
SCF converged after 40 iterations
Magnetization: 42.0000 μB (234.0000 up, 192.0000 down)
Absolute magnetization: 43.5208 μB (∫|ρ↑−ρ↓|, with the PAW one-centre terms)
E sigma→0 (E₀):  -114206.636187 eV
